# Powder patterns and thermal motion: Sr6Eu3Mn2CoCl24, polymorph S970

DFT here is VASP in r²SCAN+rVV10.

The nominal charges in Sr6Eu3Mn2CoCl24 are Sr +2, Eu +2, Mn +2, Co +2 and Cl -1.

Conventional cell of polymorph S970 at 300 K, from DFT's static cell and the learned potential's expansion by zero-point and thermal motion together
| Space group | a (Å) | b | c | α (°) | β | γ |
| --- | --- | --- | --- | --- | --- | --- |
| P1 | 8.718 | 8.826 | 11.853 | 96.5 | 99.1 | 91.6 |

Its highest X-ray peaks from 2θ = 3.1° to 70°, simulated for a wavelength of 1.5406 Å and lines 0.12° wide, each given by the reflection that adds the most at its top, and how far the learned potential's own cell would shift that
| h k l | d (Å) | 2θ (°) | Peak's height (highest = 100) | Shift in 2θ (°) |
| --- | --- | --- | --- | --- |
| 1 1 2 | 3.819 | 23.27 | 100 | −0.12 |
| −1 2 1 | 3.727 | 23.86 | 90 | −0.09 |
| 2 −1 1 | 3.622 | 24.56 | 53 | −0.04 |
| −3 1 2 | 2.618 | 34.22 | 63 | −0.06 |
| 1 −1 4 | 2.604 | 34.41 | 68 | −0.16 |
| 2 2 −4 | 2.325 | 38.70 | 52 | −0.29 |

Mean square displacements in S970 at 300 K, in the learned potential (Å²)
| Cl | Mn | Co | Sr | Eu |
| --- | --- | --- | --- | --- |
| 0.0183 | 0.0165 | 0.0144 | 0.0162 | 0.0152 |

Limits and warnings
Texture, absorption, anomalous scattering and diffuse scattering are left out.
The neutron pattern is the nuclei's alone, with no magnetic lines.
Neutrons are strongly absorbed by natural Eu, and that absorption is left out.
In S970 53% of the rms force at 600 K isn't harmonic, so its values at that temperature and above are rough.
No separate long-range electric term is added to the phonons, so the splitting of longitudinal from transverse optical modes is missing at Γ and rough near it.
Fluorescence from Co and Mn would raise the background at this wavelength (copper Kα₁).


DFT did not finish relaxing S970, so its peaks' angles, and their shifts in the learned potential's cell, are for a cell that
  isn't at DFT's minimum.